# Thermal expansion and heat capacity: Cs3K4Hg9Au2Cl27, polymorph S13

The nominal charges in Cs3K4Hg9Au2Cl27 are Cs +1, K +1, Hg +2, Au +1 and Cl -1.

Thermal expansion and heat capacity of polymorph S13, from harmonic phonons in the learned potential
| At 300 K | Value | Error bar | The bar covers |
| --- | --- | --- | --- |
| Volume expansion, first order (10⁻⁶/K) | 113.1 | ±21.5 | supercell, mesh and strain; the two theories |
| Volume expansion, quasi-harmonic over volume (10⁻⁶/K) | 134.4 | ±28.4 | the two theories; the fit's range |
| Grüneisen parameter, αBV/Cv | 1.23 | ±0.23 | supercell, mesh and strain; the two theories |
| Cp (J/(K mol of atoms)) | 24.94 | ±0.35 | supercell, mesh and strain; the expansion's bar |
| Vibrational entropy (J/(K mol of atoms)) | 47.12 | ±0.01 | supercell, mesh and strain |
| Static bulk modulus (GPa) | 14.6 | ±0.1 | supercell, mesh and strain |
| Bulk modulus, quasi-harmonic over volume (GPa) | 11.5 | ±1.3 | the fit's range |
| Cp (J/(g K)) | 0.302 | ±0.004 | supercell, mesh and strain; the expansion's bar |
| Debye temperature of the hot limit, from the mean square frequency (K) | 298 | not calculated | nothing |

Linear expansion of S13 at 300 K, to first order (10⁻⁶/K)
| Run | Along a | Along b | Along c | Least principal value | Middle | Greatest |
| --- | --- | --- | --- | --- | --- | --- |
| Main | 15.2 | 64.9 | 40.7 | −11.9 | 31.8 | 93.2 |
| Repeated with other settings | 24.2 | 60.2 | 48.3 | 5.5 | 13.6 | 97.3 |

Against temperature
| T (K) | Volume expansion, first order (10⁻⁶/K) | Volume expansion, quasi-harmonic over volume (10⁻⁶/K) | Cp, first order (J/(g K)) | Bulk modulus, quasi-harmonic over volume (GPa) |
| --- | --- | --- | --- | --- |
| 100 | 99.1 | 104.0 | 0.233 | 13.6 |
| 200 | 110.5 | 123.0 | 0.284 | 12.6 |
| 300 | 113.1 | 134.4 | 0.302 | 11.5 |

Sources of the error bar on the first-order volume expansion of S13, added in quadrature
| Source | Arithmetic | Change (10⁻⁶/K) |
| --- | --- | --- |
| supercell, mesh and strain | 116.45 − 113.15 | 3.30 |
| the two theories | 134.41 − 113.15 | 21.26 |

Limits and warnings
No bar covers anharmonicity beyond the quasi-harmonic level or the functional's error.
In S13 72% of the rms force at 300 K isn't harmonic, so its values at that temperature and above are rough.
No separate long-range electric term is added to the phonons, so the splitting of longitudinal from transverse optical modes is missing at Γ and rough near it.
Values above room temperature assume that the phase survives.

Wall time and hardware
The relaxation and the phonons at rest, under strain and at each volume, with their tests, in the learned potential, for S13 (45 atoms in the cell): 31 s on one H100 and 20 CPU cores, both shared with up to five other calculations.
